# The study of a defect in HSE06 for S98: K2NaCa6Ta6Tl2CuO24

Its self-consistent runs, the preliminary ones and those for corrections included. Energies and band edges depend on the cutoff and k-points, and different programs and functionals share no zero. A gap that is reported also takes in k-points off these meshes
| Program | Functional | Cutoff (eV) | Cell | Å³/atom | k-points | Energy (eV) | Band edges on its mesh (eV) | Pressure (GPa) | Largest force (eV/Å) |
| --- | --- | --- | --- | --- | --- | --- | --- | --- | --- |
| Our DFT code | r2scan+rvv10 | 500 | K2Na1Tl2Ca6Cu1Ta6O24 | 13.431 | 13 | −118384.20677 | 9.0925 10.6763 | −0.146 | 0.1410 |
| Our DFT code | r2scan+rvv10 | 500 | K2Na1Tl2Ca6Cu1Ta6O24 | 13.433 | 13 | −118384.20935 | 9.0834 10.6796 | −0.008 | 0.0094 |
| Our DFT code | r2scan+rvv10 | 500 | K2Na1Tl2Ca6Cu1Ta6O24 | 13.433 | 42 | −118384.20929 | 9.0942 10.6524 | −0.008 | 0.0092 |
| Our DFT code | r2scan (the frozen core as stored) | 500 | K2Na1Tl2Ca6Cu1Ta6O24 | 13.433 | 13 | −118421.21103 | 9.1084 10.7222 | 1.202 | 0.0538 |
| Our DFT code | r2scan (the frozen core as stored) | 500 | K2Na1Tl2Ca6Cu1Ta6O24 | 13.433 | 42 | −118421.21097 | 9.1188 10.6951 | 1.202 | 0.0538 |
| Our DFT code | r2scan (the frozen core as stored) | 500 | K2Na1Tl2Ca6Cu1Ta6O24 | 13.433 | 42 | −118421.21097 | 9.1188 10.6951 |  |  |
| Our DFT code | hse06 (the frozen core as stored) | 500 | K2Na1Tl2Ca6Cu1Ta6O24 | 13.433 | 6 | −118250.03897 | 8.5224 10.7881 |  |  |
| Our DFT code | r2scan (the frozen core as stored) | 500 | K2Na1Tl2Ca6Cu1Ta6O24 | 13.433 | 23 | −118421.21104 | 9.1085 10.7019 | 1.202 | 0.0538 |
| VASP | r2scan | 420 | K2Na1Tl2Ca6Cu1Ta6O24 | 13.433 | 23 | −729.57725 |  | 0.525 | 0.1667 |
| VASP | r2scan+rvv10 | 420 | K2Na1Tl2Ca6Cu1Ta6O24 | 13.433 | 23 | −720.82316 |  | −0.651 | 0.2105 |
| Our DFT code | r2scan | 500 | K2Na1Tl2Ca6Cu1Ta6O24 | 13.433 | 13 | −118421.17085 | 9.1118 10.7274 | 1.315 | 0.0342 |
| Our DFT code | r2scan | 500 | K2Na1Tl2Ca6Cu1Ta6O24 | 13.433 | 42 | −118421.17080 | 9.1223 10.7003 | 1.315 | 0.0342 |
| Our DFT code | r2scan | 500 | K2Na1Tl2Ca6Cu1Ta6O24 | 13.433 | 13 | −118421.17085 | 9.1118 10.7274 |  |  |
| Our DFT code | r2scan | 500 | K2Na1Tl2Ca6Cu1Ta6O24 | 13.433 | 19 | −118421.17110 | 9.1186 10.7071 |  |  |

Its other runs
| Program | Run | Functional | Cutoff or basis | Atoms | k-mesh | Charge | Energy (eV) | Levels round the gap (eV) |
| --- | --- | --- | --- | --- | --- | --- | --- | --- |
| VASP | supercell | pbesol | 300 eV | 84 | one point |  | −675.40433 | 2.761 2.943 4.586 5.664 |
| VASP | supercell | pbesol | 300 eV | 84 | one point | +1 | −683.97019 | 2.940 3.136 4.784 5.829 |
| VASP | supercell | pbesol | 300 eV | 84 | one point | +1 | −684.00693 | 2.979 3.159 4.802 5.825 |
| VASP | supercell | pbesol | 300 eV | 84 | one point | +1 | −683.82955 | 2.964 3.140 4.777 5.817 |
| VASP | supercell | pbesol | 300 eV | 84 | one point | -1 | −674.26898 | 3.286 4.966 5.799 5.898 |
| VASP | supercell | pbesol | 300 eV | 84 | one point | -1 | −674.27012 | 3.273 4.955 5.800 5.899 |
| VASP | supercell | pbesol | 300 eV | 84 | one point | -1 | −674.27187 | 3.274 4.954 5.799 5.899 |
| VASP | supercell | pbesol | 300 eV | 84 | one point | -1 | −674.27130 | 3.284 4.963 5.799 5.899 |
| VASP | supercell | pbesol | 300 eV | 84 | one point | -1 | −674.27082 | 3.276 4.954 5.798 5.900 |
| VASP | supercell | pbesol | 300 eV | 84 | one point |  | −679.25095 | 3.200 4.727 5.790 5.922; 3.100 3.274 5.021 5.825 |
| VASP | supercell | pbesol | 300 eV | 84 | one point |  | −679.25216 | 3.198 4.734 5.793 5.924; 3.097 3.273 5.027 5.827 |
| VASP | supercell | r2scan+rvv10 | 420 eV | 84 | one point |  | −1441.69116 | 2.660 2.824 4.548 5.776 |
| VASP | supercell | r2scan+rvv10 | 420 eV | 84 | one point | +1 | −1469.84242 | 2.893 3.055 4.776 5.949 |
| VASP | supercell distorted for a carrier | pbesol | 300 eV | 84 | one point | +1 | −683.82215 | 2.860 3.031 4.558 5.788 |
| VASP | supercell distorted for a carrier | pbesol | 300 eV | 84 | one point | +1 | −683.52203 | 2.774 2.945 4.398 5.725 |
| VASP | supercell distorted for a carrier | pbesol | 300 eV | 84 | one point | +1 | −683.55046 | 2.797 2.967 4.427 5.750 |
| VASP | supercell distorted for a carrier | pbesol | 300 eV | 84 | one point | +1 | −683.60622 | 2.804 2.975 4.449 5.764 |
| VASP | supercell | hse06 | 420 eV | 84 | one point | +1 | −779.66938 | 2.304 2.490 4.938 6.267 |
| VASP | supercell | hse06 | 420 eV | 84 | one point |  | −771.00734 | 2.069 2.258 4.703 6.089 |
| VASP | supercell | hse06 | 420 eV | 84 | one point |  | −775.04365 | 2.398 4.396 6.193 6.410; 2.441 2.617 5.263 6.289 |
